# A search for the first reaction for F1-1: Na4SrTe2F2

Its self-consistent runs, the preliminary ones and those for corrections included. Energies and band edges depend on the cutoff and k-points, and different programs and functionals share no zero
| Program | Functional | Cutoff (eV) | Cell | Å³/atom | k-points | Energy (eV) | Pressure (GPa) | Largest force (eV/Å) |
| --- | --- | --- | --- | --- | --- | --- | --- | --- |
| VASP | r2scan+rvv10 (spin) | 500 | Sr1F2 | 16.284 | 10 | −38.01568 |  | 0.0000 |
| VASP | r2scan+rvv10 | 600 | Sr1F2 | 15.960 | 8 | −38.01176 | 0.040 | 0.0000 |
| VASP | r2scan+rvv10 | 600 | Sr1F2 | 15.960 | 22 | −38.01267 | 0.046 | 0.0000 |
| VASP | r2scan+rvv10 (spin) | 500 | Sr1Te1 | 37.792 | 8 | −48.85987 |  | 0.0000 |
| VASP | r2scan+rvv10 | 600 | Sr1Te1 | 37.225 | 8 | −48.86227 | −0.003 | 0.0000 |
| VASP | r2scan+rvv10 | 600 | Sr1Te1 | 37.225 | 20 | −48.87360 | −0.071 | 0.0000 |
| VASP | r2scan+rvv10 (spin) | 500 | Na3Te1F1 | 20.095 | 8 | −47.29690 |  | 0.0000 |
| VASP | r2scan+rvv10 | 600 | Na3Te1F1 | 19.891 | 6 | −47.28407 | −0.008 | 0.0000 |
| VASP | r2scan+rvv10 | 600 | Na3Te1F1 | 19.891 | 19 | −47.29899 | 0.017 | 0.0000 |
| VASP | r2scan+rvv10 (spin) | 500 | Cd4Te8 | 31.171 | 4 | −284.58143 |  | 0.0397 |
| VASP | r2scan+rvv10 | 600 | Cd4Te8 | 30.866 | 4 | −284.59369 | −0.015 | 0.0020 |
| VASP | r2scan+rvv10 | 600 | Cd4Te8 | 30.866 | 15 | −284.60398 | −0.026 | 0.0139 |
| VASP | r2scan+rvv10 | 600 | Cd4Te8 | 30.866 | 8 | −284.59726 | −0.019 | 0.0113 |
| VASP | r2scan+rvv10 (spin) | 500 | Cd1Te1 | 35.185 | 8 | −45.97664 |  | 0.0000 |
| VASP | r2scan+rvv10 | 600 | Cd1Te1 | 34.819 | 8 | −45.97855 | 0.002 | 0.0000 |
| VASP | r2scan+rvv10 | 600 | Cd1Te1 | 34.819 | 20 | −46.03084 | −0.206 | 0.0000 |
| VASP | r2scan+rvv10 (spin) | 500 | Cd2Te2 | 35.219 | 8 | −91.99175 |  | 0.0177 |
| VASP | r2scan+rvv10 | 600 | Cd2Te2 | 34.772 | 8 | −91.99712 | −0.006 | 0.0009 |
| VASP | r2scan+rvv10 | 600 | Cd2Te2 | 34.772 | 24 | −92.05144 | −0.116 | 0.0170 |
| VASP | r2scan+rvv10 (spin) | 500 | Cd2Te2 | 35.218 | 12 | −91.96780 |  | 0.0771 |
| VASP | r2scan+rvv10 | 600 | Cd2Te2 | 34.683 | 10 | −91.99612 | −0.002 | 0.0059 |
| VASP | r2scan+rvv10 | 600 | Cd2Te2 | 34.683 | 32 | −92.05110 | −0.029 | 0.0295 |
| VASP | r2scan+rvv10 (spin) | 500 | Na16Cd12Te20 | 31.197 | 3 | −834.08260 |  | 0.1300 |
| VASP | r2scan+rvv10 | 600 | Na16Cd12Te20 | 30.383 | 3 | −834.20808 | −0.015 | 0.0064 |
| VASP | r2scan+rvv10 | 600 | Na16Cd12Te20 | 30.383 | 9 | −834.44761 | −0.038 | 0.0225 |
| VASP | r2scan+rvv10 (spin) | 500 | Na12Cd2Te8 | 31.224 | 4 | −302.84769 |  | 0.0568 |
| VASP | r2scan+rvv10 | 600 | Na12Cd2Te8 | 30.676 | 4 | −302.87454 | 0.011 | 0.0091 |
| VASP | r2scan+rvv10 | 600 | Na12Cd2Te8 | 30.676 | 9 | −302.90975 | 0.031 | 0.0110 |
